# A search for spin spirals for S3: LiCrGaCuCl6

Its self-consistent runs, the preliminary ones and those for corrections included. Energies and band edges depend on the cutoff and k-points, and different programs and functionals share no zero. A gap that is reported also takes in k-points off these meshes
| Program | Functional | Cutoff (eV) | Cell | Å³/atom | k-points | Energy (eV) | Band edges on its mesh (eV) | Pressure (GPa) | Largest force (eV/Å) |
| --- | --- | --- | --- | --- | --- | --- | --- | --- | --- |
| Our DFT code | r2scan+rvv10 (spin) | 500 | Li2Cu2Ga2Cr2Cl12 | 22.440 | 50 | −41032.89134 | 4.8895 5.9403 | −0.155 | 0.0429 |
| Our DFT code | r2scan+rvv10 (spin) | 500 | Li4Cu4Ga4Cr4Cl24 | 22.440 | 26 | −82065.76199 | 4.8893 5.9542 | −0.127 | 0.0670 |
| Our DFT code | r2scan+rvv10 (spin) | 500 | Li4Cu4Ga4Cr4Cl24 | 22.440 | 26 | −82065.74250 | 4.8885 5.9729 | −0.109 | 0.0679 |
| Our DFT code | r2scan+rvv10 (spin) | 500 | Li4Cu4Ga4Cr4Cl24 | 22.440 | 26 | −82065.76601 | 4.8655 5.9525 | −0.134 | 0.0790 |
| Our DFT code | r2scan+rvv10 (spin) | 500 | Li4Cu4Ga4Cr4Cl24 | 22.440 | 26 | −82065.74200 | 4.8825 5.9623 | −0.105 | 0.0662 |
| Our DFT code | r2scan+rvv10 (spin) | 500 | Li4Cu4Ga4Cr4Cl24 | 22.440 | 26 | −82065.75301 | 4.9254 5.9431 | −0.118 | 0.0655 |
| Our DFT code | r2scan+rvv10 (spin) | 500 | Li4Cu4Ga4Cr4Cl24 | 22.440 | 26 | −82065.76013 | 4.8877 5.9638 | −0.128 | 0.0762 |
| Our DFT code | r2scan+rvv10 (spin) | 500 | Li4Cu4Ga4Cr4Cl24 | 22.440 | 26 | −82065.75395 | 4.9270 5.9499 | −0.119 | 0.0643 |
| Our DFT code | r2scan+rvv10 (spin) | 500 | Li4Cu4Ga4Cr4Cl24 | 22.440 | 26 | −82065.74780 | 4.8735 5.9859 | −0.111 | 0.0759 |
| Our DFT code | r2scan+rvv10 (spin) | 500 | Li4Cu4Ga4Cr4Cl24 | 22.440 | 26 | −82065.76197 | 4.8877 5.9518 | −0.127 | 0.0670 |
| Our DFT code | r2scan+rvv10 (spin) | 500 | Li4Cu4Ga4Cr4Cl24 | 22.440 | 26 | −82065.74248 | 4.8920 5.9727 | −0.109 | 0.0679 |
| Our DFT code | r2scan+rvv10 (spin) | 500 | Li2Cu2Ga2Cr2Cl12 | 22.440 | 50 | −41032.86235 | 4.9691 5.9483 | −0.080 | 0.0417 |
| Our DFT code | r2scan+rvv10 (spin) | 500 | Li4Cu4Ga4Cr4Cl24 | 22.440 | 26 | −82065.72472 | 4.9691 5.9477 | −0.080 | 0.0418 |
| Our DFT code | r2scan+rvv10 (spin) | 500 | Li4Cu4Ga4Cr4Cl24 | 22.440 | 26 | −82065.72473 | 4.9691 5.9484 | −0.080 | 0.0418 |
| Our DFT code | r2scan+rvv10 (spin) | 500 | Li4Cu4Ga4Cr4Cl24 | 22.440 | 26 | −82065.72469 | 4.9691 5.9529 | −0.080 | 0.0418 |
| Our DFT code | r2scan+rvv10 (spin) | 500 | Li4Cu4Ga4Cr4Cl24 | 22.440 | 26 | −82065.72470 | 4.9691 5.9518 | −0.080 | 0.0418 |
